# Tests for magnetic moments: Fr5Hg

Fr5Hg is treated as an alloy, with no charges.

Our DFT code, spin-polarised r²SCAN, polymorph S14, seeded moments: parallel (some lines and columns)
Crystal: 48 atoms, lattice volume = 4928.415 Å³
Starting moments: Σ|m| = 48 μB on 48 of 48 sites
SCF iter   1: F=-682953.050179 eV  dr2=1.72e4  M=13.172 μB ∫|m|=13.309 μB
SCF iter   2: F=-699430.010881 eV  dr2=2.24e2  M=1.831 μB ∫|m|=2.127 μB
SCF iter  46: F=-699600.723662 eV  dr2=1.65e-5  M=0.183 μB ∫|m|=0.287 μB
SCF iter  91: F=-699600.723769 eV  dr2=2.18e-6  M=0.204 μB ∫|m|=0.385 μB
SCF converged after 91 iterations
Magnetization: 0.2045 μB (460.1022 up, 459.8978 down)
Absolute magnetization: 0.3858 μB (∫|ρ↑−ρ↓|, with the PAW one-centre terms)
E sigma→0 (E₀):  -699600.617072 eV

Our DFT code, spin-polarised r²SCAN, polymorph S14, seeded moments: opposed 1 (some lines and columns)
Crystal: 48 atoms, lattice volume = 4928.415 Å³
Starting moments: Σ|m| = 48 μB on 48 of 48 sites
SCF iter   1: F=-682629.871830 eV  dr2=1.75e4  M=-3.661 μB ∫|m|=10.093 μB
SCF iter   2: F=-699427.920104 eV  dr2=2.27e2  M=-0.000 μB ∫|m|=1.702 μB
SCF iter  41: F=-699600.723300 eV  dr2=1.77e-6  M=-0.017 μB ∫|m|=0.140 μB
SCF iter  81: F=-699600.723264 eV  dr2=9.54e-9  M=0.003 μB ∫|m|=0.086 μB
SCF converged after 81 iterations
Magnetization: 0.0032 μB (460.0016 up, 459.9984 down)
Absolute magnetization: 0.0859 μB (∫|ρ↑−ρ↓|, with the PAW one-centre terms)
E sigma→0 (E₀):  -699600.616249 eV

Our DFT code, spin-polarised r²SCAN, polymorph S14, seeded moments: opposed 2 (some lines and columns)
Crystal: 48 atoms, lattice volume = 4928.415 Å³
Starting moments: Σ|m| = 48 μB on 48 of 48 sites
SCF iter   1: F=-682774.990670 eV  dr2=1.74e4  M=-1.080 μB ∫|m|=10.986 μB
SCF iter   2: F=-699428.197848 eV  dr2=2.26e2  M=-0.024 μB ∫|m|=1.756 μB
SCF iter  39: F=-699600.723407 eV  dr2=5.84e-6  M=-0.004 μB ∫|m|=0.200 μB
SCF iter  77: F=-699600.723332 eV  dr2=2.70e-7  M=0.023 μB ∫|m|=0.159 μB
SCF converged after 77 iterations
Magnetization: 0.0232 μB (460.0116 up, 459.9884 down)
Absolute magnetization: 0.1597 μB (∫|ρ↑−ρ↓|, with the PAW one-centre terms)
E sigma→0 (E₀):  -699600.616335 eV

Fixed total moments in r²SCAN, polymorph S14. The parallel start kept small moments, so its end isn't the state with M = 0
M (μB a cell)  E (eV)         above that end (meV a cell)
9.6            -699600.38239  234.68
19.2           -699598.73532  1881.75

Our DFT code, spin-polarised r²SCAN, polymorph S25 (state S2), seeded moments: opposed 1 (some lines and columns)
Crystal: 48 atoms, lattice volume = 4976.361 Å³
Starting moments: Σ|m| = 48 μB on 48 of 48 sites
SCF iter   1: F=-682900.765074 eV  dr2=1.72e4  M=-0.602 μB ∫|m|=9.613 μB
SCF iter   2: F=-699432.559959 eV  dr2=2.21e2  M=0.031 μB ∫|m|=1.686 μB
SCF iter  30: F=-699600.648019 eV  dr2=2.65e-3  M=-0.015 μB ∫|m|=0.126 μB
SCF iter  59: F=-699600.650981 eV  dr2=2.29e-6  M=-0.037 μB ∫|m|=0.316 μB
SCF converged after 59 iterations
Magnetization: -0.0370 μB (459.9815 up, 460.0185 down)
Absolute magnetization: 0.3160 μB (∫|ρ↑−ρ↓|, with the PAW one-centre terms)
E sigma→0 (E₀):  -699600.538969 eV

Our DFT code, spin-polarised r²SCAN, polymorph S25 (state S2), seeded moments: opposed 2 (some lines and columns)
Crystal: 48 atoms, lattice volume = 4976.361 Å³
Starting moments: Σ|m| = 48 μB on 48 of 48 sites
SCF iter   1: F=-682935.145214 eV  dr2=1.72e4  M=3.871 μB ∫|m|=10.711 μB
SCF iter   2: F=-699432.594044 eV  dr2=2.21e2  M=0.024 μB ∫|m|=1.744 μB
SCF iter  46: F=-699600.651453 eV  dr2=4.76e-5  M=-0.082 μB ∫|m|=0.510 μB
SCF iter  90: F=-699600.650935 eV  dr2=2.17e-6  M=-0.061 μB ∫|m|=0.384 μB
SCF converged after 90 iterations
Magnetization: -0.0608 μB (459.9696 up, 460.0304 down)
Absolute magnetization: 0.3843 μB (∫|ρ↑−ρ↓|, with the PAW one-centre terms)
E sigma→0 (E₀):  -699600.538935 eV

Our DFT code, spin-polarised r²SCAN, polymorph S95, seeded moments: parallel (some lines and columns)
Crystal: 24 atoms, lattice volume = 2238.792 Å³
Starting moments: Σ|m| = 24 μB on 24 of 24 sites
SCF iter   1: F=-341424.723713 eV  dr2=8.64e3  M=7.606 μB ∫|m|=7.685 μB
SCF iter   2: F=-349707.298231 eV  dr2=1.19e2  M=0.898 μB ∫|m|=1.122 μB
SCF iter  13: F=-349800.731651 eV  dr2=2.84e-4  M=1.408 μB ∫|m|=3.957 μB
SCF iter  24: F=-349800.771162 eV  dr2=2.44e-7  M=0.062 μB ∫|m|=4.425 μB
SCF converged after 24 iterations
Magnetization: 0.0619 μB (230.0309 up, 229.9691 down)
Absolute magnetization: 4.4299 μB (∫|ρ↑−ρ↓|, with the PAW one-centre terms)
E sigma→0 (E₀):  -349800.726919 eV

Our DFT code, spin-polarised r²SCAN, polymorph S95, seeded moments: opposed 1 (some lines and columns)
Crystal: 24 atoms, lattice volume = 2238.792 Å³
Starting moments: Σ|m| = 24 μB on 24 of 24 sites
SCF iter   1: F=-341123.237251 eV  dr2=8.95e3  M=-0.246 μB ∫|m|=4.857 μB
SCF iter   2: F=-349713.003064 eV  dr2=1.13e2  M=-0.096 μB ∫|m|=0.876 μB
SCF iter  13: F=-349800.767069 eV  dr2=4.06e-5  M=0.039 μB ∫|m|=4.307 μB
SCF iter  25: F=-349800.771162 eV  dr2=1.08e-7  M=0.062 μB ∫|m|=4.425 μB
SCF converged after 25 iterations
Magnetization: 0.0615 μB (230.0308 up, 229.9692 down)
Absolute magnetization: 4.4300 μB (∫|ρ↑−ρ↓|, with the PAW one-centre terms)
E sigma→0 (E₀):  -349800.726923 eV

Our DFT code, spin-polarised r²SCAN, polymorph S95, seeded moments: opposed 2 (some lines and columns)
Crystal: 24 atoms, lattice volume = 2238.792 Å³
Starting moments: Σ|m| = 24 μB on 24 of 24 sites
SCF iter   1: F=-341208.889079 eV  dr2=8.86e3  M=-0.215 μB ∫|m|=6.871 μB
SCF iter   2: F=-349670.668863 eV  dr2=1.54e2  M=-0.009 μB ∫|m|=1.185 μB
SCF iter  44: F=-349800.663034 eV  dr2=3.67e-6  M=-0.007 μB ∫|m|=0.277 μB
SCF iter  87: F=-349800.662735 eV  dr2=3.30e-7  M=-0.012 μB ∫|m|=0.172 μB
SCF converged after 87 iterations
Magnetization: -0.0116 μB (229.9942 up, 230.0058 down)
Absolute magnetization: 0.1721 μB (∫|ρ↑−ρ↓|, with the PAW one-centre terms)
E sigma→0 (E₀):  -349800.589505 eV

Fixed total moments in r²SCAN, polymorph S95. The parallel start kept small moments, so its end isn't the state with M = 0
M (μB a cell)  E (eV)         above that end (meV a cell)
0.6            -349800.72213  4.79
1.2            -349800.70443  22.49
2.4            -349800.6934   33.52
4.8            -349800.57858  148.34
9.6            -349799.80065  926.27

Our DFT code, spin-polarised r²SCAN, polymorph S142, seeded moments: parallel (some lines and columns)
Crystal: 24 atoms, lattice volume = 2251.891 Å³
Starting moments: Σ|m| = 24 μB on 24 of 24 sites
SCF iter   1: F=-341724.511691 eV  dr2=8.34e3  M=7.815 μB ∫|m|=7.926 μB
SCF iter   2: F=-349714.691820 eV  dr2=1.11e2  M=1.057 μB ∫|m|=1.250 μB
SCF iter  12: F=-349800.748030 eV  dr2=1.82e-2  M=1.305 μB ∫|m|=4.218 μB
SCF iter  22: F=-349800.789645 eV  dr2=1.35e-7  M=-0.001 μB ∫|m|=4.370 μB
SCF converged after 22 iterations
Magnetization: -0.0013 μB (229.9993 up, 230.0007 down)
Absolute magnetization: 4.3738 μB (∫|ρ↑−ρ↓|, with the PAW one-centre terms)
E sigma→0 (E₀):  -349800.744232 eV

Fixed total moments in r²SCAN, polymorph S142. The parallel start kept small moments, so its end isn't the state with M = 0
M (μB a cell)  E (eV)         above that end (meV a cell)
0.6            -349800.73297  11.26
2.4            -349800.70619  38.05
4.8            -349800.59259  151.64
9.6            -349799.80173  942.50

Our DFT code, spin-polarised r²SCAN, polymorph S188, seeded moments: opposed 1 (some lines and columns)
Crystal: 24 atoms, lattice volume = 2246.199 Å³
Starting moments: Σ|m| = 24 μB on 24 of 24 sites
SCF iter   1: F=-341131.069099 eV  dr2=8.94e3  M=-0.139 μB ∫|m|=4.781 μB
SCF iter   2: F=-349710.765557 eV  dr2=1.16e2  M=0.042 μB ∫|m|=0.814 μB
SCF iter  10: F=-349800.631829 eV  dr2=8.96e-2  M=0.123 μB ∫|m|=2.811 μB
SCF iter  19: F=-349800.751221 eV  dr2=3.26e-7  M=-0.054 μB ∫|m|=4.189 μB
SCF converged after 19 iterations
Magnetization: -0.0539 μB (229.9731 up, 230.0269 down)
Absolute magnetization: 4.1927 μB (∫|ρ↑−ρ↓|, with the PAW one-centre terms)
E sigma→0 (E₀):  -349800.704475 eV

Our DFT code, spin-polarised r²SCAN, polymorph S188, seeded moments: opposed 2 (some lines and columns)
Crystal: 24 atoms, lattice volume = 2246.199 Å³
Starting moments: Σ|m| = 24 μB on 24 of 24 sites
SCF iter   1: F=-341248.545463 eV  dr2=8.82e3  M=-0.011 μB ∫|m|=6.878 μB
SCF iter   2: F=-349709.991526 eV  dr2=1.17e2  M=-0.135 μB ∫|m|=0.894 μB
SCF iter  46: F=-349800.641581 eV  dr2=1.71e-6  M=0.029 μB ∫|m|=0.222 μB
SCF iter  90: F=-349800.641560 eV  dr2=1.06e-6  M=0.022 μB ∫|m|=0.199 μB
SCF converged after 90 iterations
Magnetization: 0.0222 μB (230.0111 up, 229.9889 down)
Absolute magnetization: 0.1996 μB (∫|ρ↑−ρ↓|, with the PAW one-centre terms)
E sigma→0 (E₀):  -349800.567315 eV

Our DFT code, spin-polarised r²SCAN, polymorph S3, seeded moments: opposed 2 (some lines and columns)
Crystal: 48 atoms, lattice volume = 4643.149 Å³
Starting moments: Σ|m| = 48 μB on 48 of 48 sites
SCF iter   1: F=-683737.901800 eV  dr2=1.64e4  M=0.341 μB ∫|m|=11.262 μB
SCF iter   2: F=-699355.916188 eV  dr2=2.95e2  M=0.092 μB ∫|m|=2.357 μB
SCF iter  48: F=-699600.976980 eV  dr2=4.11e-5  M=0.075 μB ∫|m|=0.666 μB
SCF iter  94: F=-699600.974497 eV  dr2=1.64e-6  M=0.100 μB ∫|m|=0.257 μB
SCF converged after 94 iterations
Magnetization: 0.1004 μB (460.0502 up, 459.9498 down)
Absolute magnetization: 0.2571 μB (∫|ρ↑−ρ↓|, with the PAW one-centre terms)
E sigma→0 (E₀):  -699600.827404 eV

Our DFT code, spin-polarised r²SCAN, polymorph S6, seeded moments: parallel (some lines and columns)
Crystal: 24 atoms, lattice volume = 2210.434 Å³
Starting moments: Σ|m| = 24 μB on 24 of 24 sites
SCF iter   1: F=-342668.906291 eV  dr2=7.42e3  M=7.200 μB ∫|m|=7.227 μB
SCF iter   2: F=-349719.134686 eV  dr2=1.09e2  M=0.693 μB ∫|m|=0.970 μB
SCF iter  22: F=-349800.744271 eV  dr2=1.76e-4  M=0.239 μB ∫|m|=4.067 μB
SCF iter  42: F=-349800.746111 eV  dr2=4.04e-8  M=0.206 μB ∫|m|=4.122 μB
SCF converged after 42 iterations
Magnetization: 0.2059 μB (230.1030 up, 229.8970 down)
Absolute magnetization: 4.1267 μB (∫|ρ↑−ρ↓|, with the PAW one-centre terms)
E sigma→0 (E₀):  -349800.702209 eV

Our DFT code, spin-polarised r²SCAN, polymorph S6, seeded moments: opposed 1 (some lines and columns)
Crystal: 24 atoms, lattice volume = 2210.434 Å³
Starting moments: Σ|m| = 24 μB on 24 of 24 sites
SCF iter   1: F=-342469.522765 eV  dr2=7.62e3  M=0.377 μB ∫|m|=5.851 μB
SCF iter   2: F=-349718.342344 eV  dr2=1.11e2  M=0.011 μB ∫|m|=0.822 μB
SCF iter  19: F=-349800.727590 eV  dr2=4.37e-3  M=0.552 μB ∫|m|=3.681 μB
SCF iter  36: F=-349800.739238 eV  dr2=2.97e-8  M=0.507 μB ∫|m|=3.902 μB
SCF converged after 36 iterations
Magnetization: 0.5073 μB (230.2537 up, 229.7463 down)
Absolute magnetization: 3.9060 μB (∫|ρ↑−ρ↓|, with the PAW one-centre terms)
E sigma→0 (E₀):  -349800.695811 eV

Our DFT code, spin-polarised r²SCAN, polymorph S6, seeded moments: opposed 2 (some lines and columns)
Crystal: 24 atoms, lattice volume = 2210.434 Å³
Starting moments: Σ|m| = 24 μB on 24 of 24 sites
SCF iter   1: F=-342657.134877 eV  dr2=7.43e3  M=-0.801 μB ∫|m|=6.937 μB
SCF iter   2: F=-349718.995140 eV  dr2=1.09e2  M=-0.060 μB ∫|m|=0.870 μB
SCF iter  13: F=-349800.718370 eV  dr2=2.87e-4  M=-0.623 μB ∫|m|=3.253 μB
SCF iter  25: F=-349800.741684 eV  dr2=3.26e-8  M=0.128 μB ∫|m|=3.996 μB
SCF converged after 25 iterations
Magnetization: 0.1277 μB (230.0638 up, 229.9362 down)
Absolute magnetization: 4.0004 μB (∫|ρ↑−ρ↓|, with the PAW one-centre terms)
E sigma→0 (E₀):  -349800.697569 eV

Fixed total moments in r²SCAN, polymorph S6. The parallel start kept small moments, so its end isn't the state with M = 0
M (μB a cell)  E (eV)         above that end (meV a cell)
0.6            -349800.69249  9.72
1.2            -349800.68353  18.68
4.8            -349800.60269  99.52
9.6            -349799.87849  823.72

Our DFT code, spin-polarised r²SCAN, polymorph S7, seeded moments: opposed 1 (some lines and columns)
Crystal: 48 atoms, lattice volume = 4843.723 Å³
Starting moments: Σ|m| = 48 μB on 48 of 48 sites
SCF iter   1: F=-683943.243979 eV  dr2=1.62e4  M=-1.452 μB ∫|m|=10.420 μB
SCF iter   2: F=-699360.387518 eV  dr2=2.89e2  M=-0.082 μB ∫|m|=2.325 μB
SCF iter  46: F=-699600.566944 eV  dr2=7.37e-6  M=0.032 μB ∫|m|=0.240 μB
SCF iter  90: F=-699600.566715 eV  dr2=2.49e-7  M=-0.024 μB ∫|m|=0.136 μB
SCF converged after 90 iterations
Magnetization: -0.0241 μB (459.9880 up, 460.0120 down)
Absolute magnetization: 0.1357 μB (∫|ρ↑−ρ↓|, with the PAW one-centre terms)
E sigma→0 (E₀):  -699600.422443 eV

Our DFT code, spin-polarised r²SCAN, polymorph S7, seeded moments: opposed 2 (some lines and columns)
Crystal: 48 atoms, lattice volume = 4843.723 Å³
Starting moments: Σ|m| = 48 μB on 48 of 48 sites
SCF iter   1: F=-683924.590667 eV  dr2=1.62e4  M=-3.839 μB ∫|m|=11.694 μB
SCF iter   2: F=-699424.382970 eV  dr2=2.29e2  M=0.081 μB ∫|m|=1.764 μB
SCF iter  58: F=-699600.568894 eV  dr2=2.89e-5  M=0.183 μB ∫|m|=0.721 μB
SCF iter 114: F=-699600.567046 eV  dr2=2.33e-6  M=0.089 μB ∫|m|=0.362 μB
SCF converged after 114 iterations
Magnetization: 0.0894 μB (460.0447 up, 459.9553 down)
Absolute magnetization: 0.3624 μB (∫|ρ↑−ρ↓|, with the PAW one-centre terms)
E sigma→0 (E₀):  -699600.422936 eV

Our DFT code, spin-polarised r²SCAN, polymorph S8, seeded moments: opposed 1 (some lines and columns)
Crystal: 48 atoms, lattice volume = 4690.455 Å³
Starting moments: Σ|m| = 48 μB on 48 of 48 sites
SCF iter   1: F=-683838.106913 eV  dr2=1.63e4  M=-1.333 μB ∫|m|=12.124 μB
SCF iter   2: F=-699437.042853 eV  dr2=2.16e2  M=-0.056 μB ∫|m|=1.698 μB
SCF iter  52: F=-699600.612809 eV  dr2=4.60e-5  M=-0.157 μB ∫|m|=0.846 μB
SCF iter 103: F=-699600.610400 eV  dr2=7.63e-7  M=-0.009 μB ∫|m|=0.520 μB
SCF converged after 103 iterations
Magnetization: -0.0088 μB (459.9956 up, 460.0044 down)
Absolute magnetization: 0.5207 μB (∫|ρ↑−ρ↓|, with the PAW one-centre terms)
E sigma→0 (E₀):  -699600.444131 eV

Our DFT code, spin-polarised r²SCAN, polymorph S9 (state S17), seeded moments: opposed 2 (some lines and columns)
Crystal: 48 atoms, lattice volume = 4607.804 Å³
Starting moments: Σ|m| = 48 μB on 48 of 48 sites
SCF iter   1: F=-681492.652377 eV  dr2=1.86e4  M=-7.632 μB ∫|m|=14.166 μB
SCF iter   2: F=-699410.611841 eV  dr2=2.43e2  M=-0.046 μB ∫|m|=1.849 μB
SCF iter  46: F=-699601.081925 eV  dr2=8.58e-6  M=-0.016 μB ∫|m|=0.653 μB
SCF iter  90: F=-699601.080770 eV  dr2=8.04e-7  M=-0.018 μB ∫|m|=0.519 μB
SCF converged after 90 iterations
Magnetization: -0.0180 μB (459.9910 up, 460.0090 down)
Absolute magnetization: 0.5195 μB (∫|ρ↑−ρ↓|, with the PAW one-centre terms)
E sigma→0 (E₀):  -699600.932989 eV
